# A comparison of methods: Ca2GaBr3O10 (part 2 of 2)

The nominal charges in Ca2GaBr3O10 are Ca +2, Ga +1, Br +5 and O -2.

VASP's OUTCAR for polymorph S1, relaxed in r2SCAN+rVV10
  FREE ENERGIE OF THE ION-ELECTRON SYSTEM (eV)
  ---------------------------------------------------
  free  energy   TOTEN  =      -300.38183674 eV
  energy  without entropy=     -300.38183674  energy(sigma->0) =     -300.38183674
  in kB      -2.14286    -2.10565    -2.08128     0.01307    -0.04671    -0.08259
  external pressure =       -2.11 kB  Pullay stress =        0.00 kB
 VOLUME and BASIS-vectors are now :
 -----------------------------------------------------------------------------
  energy-cutoff  :      600.00
  volume of cell :      629.53
      direct lattice vectors                 reciprocal lattice vectors
     5.515408043  0.002038453 -0.045408635     0.181140660 -0.062248513 -0.023392798
     2.725678175  7.941822734 -0.027166797    -0.000149035  0.125924243 -0.012449177
     2.342258383  1.421811239 14.353674245     0.000572766  0.000041407  0.069571006
  length of vectors
     5.515595342  8.396583108 14.612860291     0.192961237  0.126538213  0.069573376

VASP's OUTCAR for polymorph S2, relaxed in r2SCAN+D3(BJ)
  FREE ENERGIE OF THE ION-ELECTRON SYSTEM (eV)
  ---------------------------------------------------
  free  energy   TOTEN  =      -309.94917776 eV
  energy  without entropy=     -309.94917776  energy(sigma->0) =     -309.94917776
 Edisp (eV)   -1.94339
  in kB      -1.77121    -1.86285    -1.99453     0.01623     0.00970     0.02726
  external pressure =       -1.88 kB  Pullay stress =        0.00 kB
 VOLUME and BASIS-vectors are now :
 -----------------------------------------------------------------------------
  energy-cutoff  :      600.00
  volume of cell :      646.45
      direct lattice vectors                 reciprocal lattice vectors
     5.524393016 -0.001163657  0.001564963     0.181007749 -0.062407575 -0.019531210
     2.738798997  7.942211372  0.004592203     0.000029283  0.125905058 -0.009752963
     1.983152711  1.140856572 14.733747285    -0.000019235 -0.000032613  0.067876511
  length of vectors
     5.524393360  8.401176258 14.910323854     0.192457732  0.126282243  0.067876521

VASP's OUTCAR for polymorph S2, relaxed in r2SCAN+D4
  FREE ENERGIE OF THE ION-ELECTRON SYSTEM (eV)
  ---------------------------------------------------
  free  energy   TOTEN  =      -309.61354087 eV
  energy  without entropy=     -309.61354087  energy(sigma->0) =     -309.61354087
  Edisp (eV):   -1.60022
  in kB      -1.65145    -1.74714    -1.62134     0.04219    -0.05039     0.04412
  external pressure =       -1.67 kB  Pullay stress =        0.00 kB
 VOLUME and BASIS-vectors are now :
 -----------------------------------------------------------------------------
  energy-cutoff  :      600.00
  volume of cell :      649.92
      direct lattice vectors                 reciprocal lattice vectors
     5.530889184 -0.001625696 -0.000326684     0.180783291 -0.062319462 -0.019407910
     2.741357400  7.951135617  0.004179820     0.000036390  0.125760768 -0.009731577
     1.980454238  1.142952208 14.777730503     0.000003986 -0.000036949  0.067671713
  length of vectors
     5.530889433  8.410446805 14.953590123     0.192205568  0.126136734  0.067671723

VASP's OUTCAR for polymorph S2, relaxed in r2SCAN+rVV10
  FREE ENERGIE OF THE ION-ELECTRON SYSTEM (eV)
  ---------------------------------------------------
  free  energy   TOTEN  =      -300.37304271 eV
  energy  without entropy=     -300.37304271  energy(sigma->0) =     -300.37304271
  in kB      -1.99821    -2.20247    -2.02283     0.10210    -0.00051     0.00894
  external pressure =       -2.07 kB  Pullay stress =        0.00 kB
 VOLUME and BASIS-vectors are now :
 -----------------------------------------------------------------------------
  energy-cutoff  :      600.00
  volume of cell :      631.44
      direct lattice vectors                 reciprocal lattice vectors
     5.523468545  0.002059459 -0.025825941     0.180970927 -0.062366220 -0.020956256
     2.737140738  7.940513219  0.005874314    -0.000091961  0.125975262 -0.009622119
     2.045906201  1.100758142 14.391855669     0.000324787 -0.000163334  0.069450065
  length of vectors
     5.523529306  8.399031141 14.578165532     0.192559567  0.126342235  0.069451016

VASP's OUTCAR for polymorph S69, relaxed in r2SCAN+D3(BJ)
  FREE ENERGIE OF THE ION-ELECTRON SYSTEM (eV)
  ---------------------------------------------------
  free  energy   TOTEN  =      -309.60142483 eV
  energy  without entropy=     -309.60142483  energy(sigma->0) =     -309.60142483
 Edisp (eV)   -1.95721
  in kB      -2.60615    -1.82572    -1.81687     0.04672     0.03456    -0.01231
  external pressure =       -2.08 kB  Pullay stress =        0.00 kB
 VOLUME and BASIS-vectors are now :
 -----------------------------------------------------------------------------
  energy-cutoff  :      600.00
  volume of cell :      674.62
      direct lattice vectors                 reciprocal lattice vectors
     4.025293578 -0.000764121 -0.000046223     0.248428864 -0.000534612 -0.010375169
     0.014835019  7.370702306 -0.024579777     0.000025506  0.135603734 -0.020539972
     0.956544513  3.442240853 22.726666875     0.000000533  0.000146660  0.043978937
  length of vectors
     4.025293651  7.370758219 23.005768553     0.248645994  0.137150515  0.043979182

VASP's OUTCAR for polymorph S69, relaxed in r2SCAN+D4
  FREE ENERGIE OF THE ION-ELECTRON SYSTEM (eV)
  ---------------------------------------------------
  free  energy   TOTEN  =      -309.28004368 eV
  energy  without entropy=     -309.28004368  energy(sigma->0) =     -309.28004368
  Edisp (eV):   -1.61453
  in kB      -2.61107    -1.90539    -1.98720     0.05118     0.06558    -0.00658
  external pressure =       -2.17 kB  Pullay stress =        0.00 kB
 VOLUME and BASIS-vectors are now :
 -----------------------------------------------------------------------------
  energy-cutoff  :      600.00
  volume of cell :      688.19
      direct lattice vectors                 reciprocal lattice vectors
     4.028899007 -0.001880768 -0.000071056     0.248206361 -0.000484462 -0.010228036
     0.012812740  7.406215246 -0.039873691     0.000062628  0.134914054 -0.019979922
     0.956292271  3.412369493 23.044958972     0.000000874  0.000233434  0.043358836
  length of vectors
     4.028899447  7.406333665 23.315850714     0.248417482  0.136385495  0.043359465

VASP's OUTCAR for polymorph S69, relaxed in r2SCAN+rVV10
  FREE ENERGIE OF THE ION-ELECTRON SYSTEM (eV)
  ---------------------------------------------------
  free  energy   TOTEN  =      -299.92683425 eV
  energy  without entropy=     -299.92683425  energy(sigma->0) =     -299.92683425
  in kB      -2.74066    -1.89643    -1.68981     0.10292    -0.07497     0.05775
  external pressure =       -2.11 kB  Pullay stress =        0.00 kB
 VOLUME and BASIS-vectors are now :
 -----------------------------------------------------------------------------
  energy-cutoff  :      600.00
  volume of cell :      659.40
      direct lattice vectors                 reciprocal lattice vectors
     4.022952339  0.001132854  0.001368199     0.248577329 -0.000357202 -0.010483793
     0.014124130  7.337557831  0.084887735    -0.000031713  0.136514085 -0.019785487
     0.948387312  3.243307524 22.376355005    -0.000015079 -0.000517863  0.044765731
  length of vectors
     4.022952731  7.338062438 22.630062870     0.248798565  0.137940429  0.044768729

VASP's OUTCAR for polymorph S8, relaxed in r2SCAN+D3(BJ)
  FREE ENERGIE OF THE ION-ELECTRON SYSTEM (eV)
  ---------------------------------------------------
  free  energy   TOTEN  =      -309.90808324 eV
  energy  without entropy=     -309.90808324  energy(sigma->0) =     -309.90808324
 Edisp (eV)   -1.91014
  in kB      -2.08763    -2.15857    -1.86026    -0.05731    -0.02443     0.07125
  external pressure =       -2.04 kB  Pullay stress =        0.00 kB
 VOLUME and BASIS-vectors are now :
 -----------------------------------------------------------------------------
  energy-cutoff  :      600.00
  volume of cell :      660.97
      direct lattice vectors                 reciprocal lattice vectors
     5.517321435 -0.000365549 -0.000997460     0.181257587  0.062801172  0.033500456
    -2.754663762  7.949790212  0.001419881     0.000012243  0.125789863  0.021622940
    -1.887763691 -2.590263772 15.069737934     0.000011996 -0.000007695  0.066358335
  length of vectors
     5.517321537  8.413521193 15.406820553     0.194732074  0.127634797  0.066358336

VASP's OUTCAR for polymorph S8, relaxed in r2SCAN+D4
  FREE ENERGIE OF THE ION-ELECTRON SYSTEM (eV)
  ---------------------------------------------------
  free  energy   TOTEN  =      -309.58035045 eV
  energy  without entropy=     -309.58035045  energy(sigma->0) =     -309.58035045
  Edisp (eV):   -1.56924
  in kB      -1.66300    -1.72282    -1.70019    -0.00105     0.05882     0.03472
  external pressure =       -1.70 kB  Pullay stress =        0.00 kB
 VOLUME and BASIS-vectors are now :
 -----------------------------------------------------------------------------
  energy-cutoff  :      600.00
  volume of cell :      666.95
      direct lattice vectors                 reciprocal lattice vectors
     5.520935378 -0.002016541  0.001098499     0.181145069  0.062818365  0.033185949
    -2.758845555  7.955958909 -0.000875658     0.000041642  0.125708755  0.021476631
    -1.882566929 -2.593783223 15.185792325    -0.000013101  0.000002705  0.065849863
  length of vectors
     5.520935856  8.420719193 15.520311149     0.194579008  0.127530148  0.065849865

VASP's OUTCAR for polymorph S8, relaxed in r2SCAN+rVV10
  FREE ENERGIE OF THE ION-ELECTRON SYSTEM (eV)
  ---------------------------------------------------
  free  energy   TOTEN  =      -300.30933018 eV
  energy  without entropy=     -300.30933018  energy(sigma->0) =     -300.30933018
  in kB      -1.73361    -1.64180    -1.70254    -0.00527     0.17967    -0.05509
  external pressure =       -1.69 kB  Pullay stress =        0.00 kB
 VOLUME and BASIS-vectors are now :
 -----------------------------------------------------------------------------
  energy-cutoff  :      600.00
  volume of cell :      648.71
      direct lattice vectors                 reciprocal lattice vectors
     5.505852113  0.003057329 -0.004083288     0.181650906 -0.063049676 -0.012180794
     2.753040682  7.931145664  0.002969336    -0.000086250  0.126123314 -0.021865152
     1.890913650  2.577252687 14.858737835     0.000049936 -0.000042531  0.067301489
  length of vectors
     5.505854476  8.395374522 15.198680071     0.192667291  0.128004620  0.067301521

VASP's OUTCAR for polymorph S64, relaxed in r2SCAN+D3(BJ)
  FREE ENERGIE OF THE ION-ELECTRON SYSTEM (eV)
  ---------------------------------------------------
  free  energy   TOTEN  =      -309.62341734 eV
  energy  without entropy=     -309.62341734  energy(sigma->0) =     -309.62341734
 Edisp (eV)   -1.97370
  in kB      -2.50765    -1.70523    -1.64191     0.04323    -0.05729    -0.02210
  external pressure =       -1.95 kB  Pullay stress =        0.00 kB
 VOLUME and BASIS-vectors are now :
 -----------------------------------------------------------------------------
  energy-cutoff  :      600.00
  volume of cell :      663.22
      direct lattice vectors                 reciprocal lattice vectors
     4.025815342 -0.004193208 -0.003260888     0.248386235 -0.000877168 -0.012022668
     0.026870006  7.468250705  0.010249600     0.000125279  0.133923796 -0.017546916
     1.078068016  2.889574746 22.061875569     0.000036655 -0.000062349  0.045333437
  length of vectors
     4.025818846  7.468306076 22.276405151     0.248678580  0.135068475  0.045333495

VASP's OUTCAR for polymorph S64, relaxed in r2SCAN+D4
  FREE ENERGIE OF THE ION-ELECTRON SYSTEM (eV)
  ---------------------------------------------------
  free  energy   TOTEN  =      -309.30052237 eV
  energy  without entropy=     -309.30052237  energy(sigma->0) =     -309.30052237
  Edisp (eV):   -1.65106
  in kB      -3.21289    -2.03809    -1.79240    -0.03373     0.16826    -0.04586
  external pressure =       -2.35 kB  Pullay stress =        0.00 kB
 VOLUME and BASIS-vectors are now :
 -----------------------------------------------------------------------------
  energy-cutoff  :      600.00
  volume of cell :      661.84
      direct lattice vectors                 reciprocal lattice vectors
     4.035188623 -0.002067930 -0.001856383     0.247813756 -0.001010350 -0.012208034
     0.030877403  7.496967021  0.006330763     0.000060258  0.133401907 -0.017621999
     1.089644944  2.889764709 21.879798727     0.000021008 -0.000038685  0.045708323
  length of vectors
     4.035189580  7.497033280 22.096688858     0.248116333  0.134560794  0.045708344

VASP's OUTCAR for polymorph S64, relaxed in r2SCAN+rVV10
  FREE ENERGIE OF THE ION-ELECTRON SYSTEM (eV)
  ---------------------------------------------------
  free  energy   TOTEN  =      -299.97822799 eV
  energy  without entropy=     -299.97822799  energy(sigma->0) =     -299.97822799
  in kB      -3.06869    -1.75421    -2.24878    -0.01703    -0.04559    -0.15995
  external pressure =       -2.36 kB  Pullay stress =        0.00 kB
 VOLUME and BASIS-vectors are now :
 -----------------------------------------------------------------------------
  energy-cutoff  :      600.00
  volume of cell :      642.73
      direct lattice vectors                 reciprocal lattice vectors
     4.020974910  0.006057679  0.002789310     0.248705633 -0.000765966 -0.012358261
     0.023375764  7.429452653  0.009951055    -0.000190587  0.134623625 -0.017625435
     1.077993225  2.818942392 21.519514368    -0.000032149 -0.000062153  0.046479202
  length of vectors
     4.020980441  7.429496091 21.730117447     0.249013665  0.135772651  0.046479255

VASP's OUTCAR for CaBr2, relaxed in r2SCAN+D3(BJ)
  FREE ENERGIE OF THE ION-ELECTRON SYSTEM (eV)
  ---------------------------------------------------
  free  energy   TOTEN  =       -45.78433488 eV
  energy  without entropy=      -45.78433488  energy(sigma->0) =      -45.78433488
 Edisp (eV)   -0.34758
  in kB      -0.28032    -0.28032    -0.18770     0.00000     0.00000    -0.00000
  external pressure =       -0.25 kB  Pullay stress =        0.00 kB
 VOLUME and BASIS-vectors are now :
 -----------------------------------------------------------------------------
  energy-cutoff  :      600.00
  volume of cell :       96.84
      direct lattice vectors                 reciprocal lattice vectors
    -2.116737551  3.666296985  0.000000000    -0.236212562  0.136377386  0.053424812
     2.116737551  3.666296985  0.000000000     0.236212562  0.136377386  0.053424812
    -0.000000000  2.444197990 -6.239298229    -0.000000000  0.000000000 -0.160274435
  length of vectors
     4.233475102  4.233475102  6.700966065     0.277937720  0.277937720  0.160274435

VASP's OUTCAR for CaBr2, relaxed in r2SCAN+D4
  FREE ENERGIE OF THE ION-ELECTRON SYSTEM (eV)
  ---------------------------------------------------
  free  energy   TOTEN  =       -45.69082112 eV
  energy  without entropy=      -45.69082112  energy(sigma->0) =      -45.69082112
  Edisp (eV):   -0.24963
  in kB      -0.33328    -0.33328    -0.27170     0.00000     0.00000     0.00000
  external pressure =       -0.31 kB  Pullay stress =        0.00 kB
 VOLUME and BASIS-vectors are now :
 -----------------------------------------------------------------------------
  energy-cutoff  :      600.00
  volume of cell :       98.26
      direct lattice vectors                 reciprocal lattice vectors
    -2.121741608  3.674964265  0.000000000    -0.235655463  0.136055745  0.052901572
     2.121741608  3.674964265  0.000000000     0.235655463  0.136055745  0.052901572
    -0.000000000  2.449976177 -6.301009979     0.000000000  0.000000000 -0.158704716
  length of vectors
     4.243483215  4.243483215  6.760555452     0.277206131  0.277206131  0.158704716

VASP's OUTCAR for CaBr2, relaxed in r2SCAN+rVV10
  FREE ENERGIE OF THE ION-ELECTRON SYSTEM (eV)
  ---------------------------------------------------
  free  energy   TOTEN  =       -44.73032595 eV
  energy  without entropy=      -44.73032595  energy(sigma->0) =      -44.73032595
  in kB      -0.22985    -0.22985    -0.60229     0.00000    -0.00000    -0.00000
  external pressure =       -0.35 kB  Pullay stress =        0.00 kB
 VOLUME and BASIS-vectors are now :
 -----------------------------------------------------------------------------
  energy-cutoff  :      600.00
  volume of cell :       96.76
      direct lattice vectors                 reciprocal lattice vectors
    -4.228980531 -0.000000000 -0.000000000    -0.236463609 -0.136522328  0.106711046
     2.114490266 -3.662404572 -0.000000000     0.000000000 -0.273044657  0.053355523
     2.114490266  1.220801524  6.247400714    -0.000000000 -0.000000000  0.160066569
  length of vectors
     4.228980531  4.228980531  6.707565961     0.293156327  0.278208908  0.160066569

VASP's OUTCAR for CaGaBrO2, relaxed in r2SCAN+D3(BJ)
  FREE ENERGIE OF THE ION-ELECTRON SYSTEM (eV)
  ---------------------------------------------------
  free  energy   TOTEN  =      -122.68666213 eV
  energy  without entropy=     -122.68666213  energy(sigma->0) =     -122.68666213
 Edisp (eV)   -1.08107
  in kB      -3.09881    -3.38460    -3.26547    -0.00000     0.00000     0.17093
  external pressure =       -3.25 kB  Pullay stress =        0.00 kB
 VOLUME and BASIS-vectors are now :
 -----------------------------------------------------------------------------
  energy-cutoff  :      600.00
  volume of cell :      167.81
      direct lattice vectors                 reciprocal lattice vectors
    -0.000000000 -3.814075046  0.000000000    -0.099662409 -0.262186766 -0.022616942
    -5.017985472  1.907037523  0.004621251    -0.199324817 -0.000000000 -0.045233883
     1.990128954  0.000000000 -8.769578458    -0.000105037 -0.000000000 -0.114054403
  length of vectors
     3.814075046  5.368146017  8.992559123     0.281400110  0.204392972  0.114054452

VASP's OUTCAR for CaGaBrO2, relaxed in r2SCAN+D4
  FREE ENERGIE OF THE ION-ELECTRON SYSTEM (eV)
  ---------------------------------------------------
  free  energy   TOTEN  =      -122.46855198 eV
  energy  without entropy=     -122.46855198  energy(sigma->0) =     -122.46855198
  Edisp (eV):   -0.86050
  in kB      -1.81661    -2.19933    -2.10057    -0.00000     0.00000     0.20296
  external pressure =       -2.04 kB  Pullay stress =        0.00 kB
 VOLUME and BASIS-vectors are now :
 -----------------------------------------------------------------------------
  energy-cutoff  :      600.00
  volume of cell :      168.22
      direct lattice vectors                 reciprocal lattice vectors
    -0.000000000 -3.816248680  0.000000000    -0.099679561 -0.262037431 -0.022589970
    -5.017334336  1.908124340  0.005563625    -0.199359121 -0.000000000 -0.045179939
     1.991514938  0.000000000 -8.787675985    -0.000126218 -0.000000000 -0.113824334
  length of vectors
     3.816248680  5.367924486  9.010515022     0.281264887  0.204414496  0.113824404

VASP's OUTCAR for CaGaBrO2, relaxed in r2SCAN+rVV10
  FREE ENERGIE OF THE ION-ELECTRON SYSTEM (eV)
  ---------------------------------------------------
  free  energy   TOTEN  =      -119.05475064 eV
  energy  without entropy=     -119.05475064  energy(sigma->0) =     -119.05475064
  in kB      -3.26168    -3.87001    -2.82310    -0.00000    -0.00000    -0.10290
  external pressure =       -3.32 kB  Pullay stress =        0.00 kB
 VOLUME and BASIS-vectors are now :
 -----------------------------------------------------------------------------
  energy-cutoff  :      600.00
  volume of cell :      168.00
      direct lattice vectors                 reciprocal lattice vectors
    -0.000000000 -3.825054879 -0.000000000    -0.099601837 -0.261434158 -0.022667667
    -5.018845388  1.912527440 -0.005019462    -0.199203674  0.000000000 -0.045335334
     1.991161951 -0.000000000 -8.749175167     0.000114285  0.000000000 -0.114270479
  length of vectors
     3.825054879  5.370902665  8.972892065     0.280681613  0.204297323  0.114270537

VASP's OUTCAR for O, relaxed in r2SCAN+D3(BJ)
  FREE ENERGIE OF THE ION-ELECTRON SYSTEM (eV)
  ---------------------------------------------------
  free  energy   TOTEN  =       -24.25288139 eV
  energy  without entropy=      -24.25288139  energy(sigma->0) =      -24.25288139
 Edisp (eV)   -0.08640
  in kB      -3.23146    -3.98377    -3.40684    -0.04629    -0.04373    -0.00143
  external pressure =       -3.54 kB  Pullay stress =        0.00 kB
 VOLUME and BASIS-vectors are now :
 -----------------------------------------------------------------------------
  energy-cutoff  :      600.00
  volume of cell :       73.39
      direct lattice vectors                 reciprocal lattice vectors
     3.411915887  0.047922404 -0.018768440     0.294718859 -0.105032336  0.027842306
     1.385459929  3.878932603 -0.032605699    -0.004066779  0.258591153 -0.079026263
     0.080770468  1.701022242  5.561958890     0.000970668  0.001161507  0.179423450
  length of vectors
     3.412304036  4.119063059  5.816819340     0.314111750  0.270427575  0.179429835

VASP's OUTCAR for O, relaxed in r2SCAN+D4
  FREE ENERGIE OF THE ION-ELECTRON SYSTEM (eV)
  ---------------------------------------------------
  free  energy   TOTEN  =       -24.25526685 eV
  energy  without entropy=      -24.25526685  energy(sigma->0) =      -24.25526685
  Edisp (eV):   -0.08872
  in kB      -3.22821    -4.00611    -3.41541    -0.04501    -0.04154    -0.00218
  external pressure =       -3.55 kB  Pullay stress =        0.00 kB
 VOLUME and BASIS-vectors are now :
 -----------------------------------------------------------------------------
  energy-cutoff  :      600.00
  volume of cell :       73.50
      direct lattice vectors                 reciprocal lattice vectors
     3.414447511  0.048425762 -0.018574144     0.294514143 -0.105036853  0.027812376
     1.387026951  3.880495551 -0.032503895    -0.004095936  0.258501415 -0.078993099
     0.081417536  1.701687177  5.564474197     0.000959159  0.001159379  0.179342912
  length of vectors
     3.414841410  4.121061270  5.819427906     0.313918539  0.270332513  0.179349225

VASP's OUTCAR for O, relaxed in r2SCAN+rVV10
  FREE ENERGIE OF THE ION-ELECTRON SYSTEM (eV)
  ---------------------------------------------------
  free  energy   TOTEN  =       -23.27150868 eV
  energy  without entropy=      -23.27150868  energy(sigma->0) =      -23.27150868
  in kB      -2.85227    -2.68777    -2.89842     0.25124    -0.27590    -0.03862
  external pressure =       -2.81 kB  Pullay stress =        0.00 kB
 VOLUME and BASIS-vectors are now :
 -----------------------------------------------------------------------------
  energy-cutoff  :      600.00
  volume of cell :       66.02
      direct lattice vectors                 reciprocal lattice vectors
     3.255090063 -0.147703113  0.054383606     0.301342423 -0.118432742  0.029611647
     1.437257678  3.691816683  0.139312093     0.013433882  0.268467015 -0.074932160
     0.061048320  1.517049084  5.446229739    -0.003352703 -0.005684649  0.185234303
  length of vectors
     3.258893233  3.964167998  5.653899821     0.325131389  0.279051673  0.185351835

VASP's OUTCAR for O2 gas, relaxed in r2SCAN+D3(BJ)
  FREE ENERGIE OF THE ION-ELECTRON SYSTEM (eV)
  ---------------------------------------------------
  free  energy   TOTEN  =       -12.04109698 eV
  energy  without entropy=      -12.04109698  energy(sigma->0) =      -12.04109698
 Edisp (eV)   -0.00177
  in kB      -0.03931    -0.03340    -0.06119    -0.00003    -0.00231     0.00131
  external pressure =       -0.04 kB  Pullay stress =        0.00 kB
 VOLUME and BASIS-vectors are now :
 -----------------------------------------------------------------------------
  energy-cutoff  :      600.00
  volume of cell :     1634.34
      direct lattice vectors                 reciprocal lattice vectors
    11.284980000 -0.000000000 -0.000000000     0.088613360 -0.000000000 -0.000000000
     0.000000000 11.338940000  0.000000000     0.000000000  0.088191665 -0.000000000
     0.000000000  0.000000000 12.772320000    -0.000000000 -0.000000000  0.078294311
  length of vectors
    11.284980000 11.338940000 12.772320000     0.088613360  0.088191665  0.078294311

VASP's OUTCAR for O2 gas, relaxed in r2SCAN+D4
  FREE ENERGIE OF THE ION-ELECTRON SYSTEM (eV)
  ---------------------------------------------------
  free  energy   TOTEN  =       -12.04109593 eV
  energy  without entropy=      -12.04109593  energy(sigma->0) =      -12.04109593
  Edisp (eV):   -0.00178
  in kB      -0.04050    -0.03469    -0.06189    -0.00005    -0.00224     0.00121
  external pressure =       -0.05 kB  Pullay stress =        0.00 kB
 VOLUME and BASIS-vectors are now :
 -----------------------------------------------------------------------------
  energy-cutoff  :      600.00
  volume of cell :     1634.34
      direct lattice vectors                 reciprocal lattice vectors
    11.284980000 -0.000000000  0.000000000     0.088613360 -0.000000000 -0.000000000
     0.000000000 11.338940000  0.000000000     0.000000000  0.088191665 -0.000000000
     0.000000000  0.000000000 12.772320000    -0.000000000 -0.000000000  0.078294311
  length of vectors
    11.284980000 11.338940000 12.772320000     0.088613360  0.088191665  0.078294311

VASP's OUTCAR for O2 gas, relaxed in r2SCAN+rVV10
  FREE ENERGIE OF THE ION-ELECTRON SYSTEM (eV)
  ---------------------------------------------------
  free  energy   TOTEN  =       -11.51831383 eV
  energy  without entropy=      -11.51831383  energy(sigma->0) =      -11.51831383
  in kB      -0.04052    -0.03480    -0.06120    -0.00007    -0.00222     0.00103
  external pressure =       -0.05 kB  Pullay stress =        0.00 kB
 VOLUME and BASIS-vectors are now :
 -----------------------------------------------------------------------------
  energy-cutoff  :      600.00
  volume of cell :     1634.34
      direct lattice vectors                 reciprocal lattice vectors
    11.284980000 -0.000000000 -0.000000000     0.088613360 -0.000000000 -0.000000000
     0.000000000 11.338940000  0.000000000     0.000000000  0.088191665 -0.000000000
     0.000000000  0.000000000 12.772320000     0.000000000 -0.000000000  0.078294311
  length of vectors
    11.284980000 11.338940000 12.772320000     0.088613360  0.088191665  0.078294311

VASP's OUTCAR for CaGa2O4, relaxed in r2SCAN+D3(BJ)
  FREE ENERGIE OF THE ION-ELECTRON SYSTEM (eV)
  ---------------------------------------------------
  free  energy   TOTEN  =      -613.67895296 eV
  energy  without entropy=     -613.67895296  energy(sigma->0) =     -613.67895296
 Edisp (eV)   -5.14736
  in kB      -6.90833    -6.75357    -6.80866     0.00000     0.00000     0.00000
  external pressure =       -6.82 kB  Pullay stress =        0.00 kB
 VOLUME and BASIS-vectors are now :
 -----------------------------------------------------------------------------
  energy-cutoff  :      600.00
  volume of cell :      721.42
      direct lattice vectors                 reciprocal lattice vectors
     0.000000000  7.678432853  0.000000000     0.000000000  0.130234909  0.000000000
     0.000000000  0.000000000  9.105777775     0.000000000  0.000000000  0.109820383
    10.318116428  0.000000000  0.000000000     0.096916914  0.000000000  0.000000000
  length of vectors
     7.678432853  9.105777775 10.318116428     0.130234909  0.109820383  0.096916914

VASP's OUTCAR for CaGa2O4, relaxed in r2SCAN+D4
  FREE ENERGIE OF THE ION-ELECTRON SYSTEM (eV)
  ---------------------------------------------------
  free  energy   TOTEN  =      -613.45477889 eV
  energy  without entropy=     -613.45477889  energy(sigma->0) =     -613.45477889
  Edisp (eV):   -4.92892
  in kB      -3.02279    -3.05689    -3.04621     0.00000     0.00000     0.00000
  external pressure =       -3.04 kB  Pullay stress =        0.00 kB
 VOLUME and BASIS-vectors are now :
 -----------------------------------------------------------------------------
  energy-cutoff  :      600.00
  volume of cell :      720.68
      direct lattice vectors                 reciprocal lattice vectors
     0.000000000  7.677019560  0.000000000     0.000000000  0.130258884  0.000000000
     0.000000000  0.000000000  9.103428889     0.000000000  0.000000000  0.109848719
    10.312053425  0.000000000  0.000000000     0.096973896  0.000000000  0.000000000
  length of vectors
     7.677019560  9.103428889 10.312053425     0.130258884  0.109848719  0.096973896

VASP's OUTCAR for CaGa2O4, relaxed in r2SCAN+rVV10
  FREE ENERGIE OF THE ION-ELECTRON SYSTEM (eV)
  ---------------------------------------------------
  free  energy   TOTEN  =      -592.93511617 eV
  energy  without entropy=     -592.93511617  energy(sigma->0) =     -592.93511617
  in kB      -5.91091    -5.96681    -5.94932     0.00000     0.00000     0.00000
  external pressure =       -5.94 kB  Pullay stress =        0.00 kB
 VOLUME and BASIS-vectors are now :
 -----------------------------------------------------------------------------
  energy-cutoff  :      600.00
  volume of cell :      719.84
      direct lattice vectors                 reciprocal lattice vectors
     0.000000000  7.666461148  0.000000000     0.000000000  0.130438279  0.000000000
     0.000000000  0.000000000  9.097461777     0.000000000  0.000000000  0.109920770
    10.320915821  0.000000000  0.000000000     0.096890627  0.000000000  0.000000000
  length of vectors
     7.666461148  9.097461777 10.320915821     0.130438279  0.109920770  0.096890627
